# Thermal expansion and heat capacity: Sr2HSN, polymorph S6

The nominal charges in Sr2HSN are Sr +2, H +1, S -2 and N -3.

Thermal expansion and heat capacity of polymorph S6, from harmonic phonons in the learned potential
| At 300 K | Value | Error bar | The bar covers |
| --- | --- | --- | --- |
| Volume expansion, first order (10⁻⁶/K) | 37.9 | ±2.9 | supercell, mesh and strain; the two theories |
| Volume expansion, quasi-harmonic over volume (10⁻⁶/K) | 40.7 | ±2.9 | the two theories; the fit's range |
| Grüneisen parameter, αBV/Cv | 1.16 | ±0.09 | supercell, mesh and strain; the two theories |
| Cp (J/(K mol of atoms)) | 20.43 | ±0.04 | supercell, mesh and strain; the expansion's bar |
| Vibrational entropy (J/(K mol of atoms)) | 25.82 | ±0.03 | supercell, mesh and strain |
| Static bulk modulus (GPa) | 53.8 | ±0.1 | supercell, mesh and strain |
| Bulk modulus, quasi-harmonic over volume (GPa) | 50.2 | ±0.1 | the fit's range |
| Cp (J/(g K)) | 0.459 | ±0.001 | supercell, mesh and strain; the expansion's bar |
| Debye temperature of the hot limit, from the mean square frequency (K) | 1664 | not calculated | nothing |

Linear expansion of S6 at 300 K, to first order (10⁻⁶/K)
| Run | Along a | Along b | Along c | Least principal value | Middle | Greatest |
| --- | --- | --- | --- | --- | --- | --- |
| Main | 8.7 | 13.7 | 15.3 | 7.5 | 13.7 | 16.7 |
| Repeated with other settings | 9.5 | 13.6 | 15.1 | 8.3 | 13.6 | 16.5 |

Against temperature
| T (K) | Volume expansion, first order (10⁻⁶/K) | Volume expansion, quasi-harmonic over volume (10⁻⁶/K) | Cp, first order (J/(g K)) | Bulk modulus, quasi-harmonic over volume (GPa) |
| --- | --- | --- | --- | --- |
| 100 | 21.3 | 22.1 | 0.260 | 52.4 |
| 200 | 33.2 | 35.0 | 0.400 | 51.3 |
| 300 | 37.9 | 40.7 | 0.459 | 50.2 |
| 400 | 40.1 | 44.1 | 0.490 | 49.0 |
| 600 | 42.0 | 48.6 | 0.519 | 46.6 |
| 900 | 42.9 | 54.1 | 0.545 | 42.9 |

Sources of the error bar on the first-order volume expansion of S6, added in quadrature
| Source | Arithmetic | Change (10⁻⁶/K) |
| --- | --- | --- |
| supercell, mesh and strain | 38.32 − 37.85 | 0.47 |
| the two theories | 40.72 − 37.85 | 2.87 |

Limits and warnings
No bar covers anharmonicity beyond the quasi-harmonic level or the functional's error.
In S6 54% of the rms force at 100 K isn't harmonic, so its values at that temperature and above are rough.
No separate long-range electric term is added to the phonons, so the splitting of longitudinal from transverse optical modes is missing at Γ and rough near it.
Values above room temperature assume that the phase survives.

Wall time and hardware
The relaxation and the phonons at rest, under strain and at each volume, with their tests, in the learned potential, for S6 (30 atoms in the cell): 25 s on one H100 and 20 CPU cores, both shared with up to five other calculations.
